# Excerpts of the magnetic runs: AlCrGaAgBr8O (part 2 of 3)

These runs are our DFT code's, and start from VASP's structure. Unless another functional is named they are based on r²SCAN, with a Hubbard U where the polymorph has one.

The nominal charges in AlCrGaAgBr8O are Al +3, Cr +3, Ga +3, Ag +1, Br -1 and O -2.

That rival above the lowest order, polymorph S102. It is the closest among the orders that fit one supercell with the lowest, kept their moments before the hybrid and differ from it in the fitted pairs' alignments. The hybrid's difference is rounded to a hundredth of a meV
functional  meV a primitive cell
r²SCAN+U    0.316
HSE06       -0.010
other orders that lie below that rival in r²SCAN+U and weren't run in HSE06: 3, the nearest within 0.001 meV of the lowest

Classical Monte Carlo on the fitted couplings, without anisotropy, polymorph S102. Those that aren't determined keep the damped fit's own values. The order parameter m is the root of the spins' share in their strongest wavevector, and the other columns are the largest cell's. χ is from the net moment's mean square with nothing subtracted, so in a cell with a net moment it grows with the cell
T (K)  m, 384 spins  m, 1440 spins  m, 3584 spins  C (k_B a spin)  χ (μB/T a spin)  net moment / saturation  wavevector
0.595  0.854         0.841          0.817          1.06            0.848            0.009                    0 0.5 0.5
0.789  0.768         0.790          0.765          1.28            0.835            0.010                    0 0.5 0.5
1.05   0.705         0.608          0.611          0.89            0.934            0.012                    0 0.5 0.5
1.39   0.510         0.464          0.339          1.05            0.963            0.014                    0 0.5 0.5
1.84   0.422         0.240          0.156          1.02            0.897            0.016                    0 0.5 0.5
2.28   0.262         0.169          0.122          0.83            1.08             0.019                    0.062 0.571 0.625
3.03   0.239         0.139          0.096          0.75            0.826            0.019                    0 0.429 0.5

Peaks in that Monte Carlo, polymorph S102
spins  peak of m's variance (K)  maximum of smoothed C (K)  its height (k_B a spin)
384    1.72                      0.847                      1.22
1440   1.52                      1.6                        1.21
3584   1.25                      1.49                       1.12
peak of m's variance for 8 sets of couplings drawn from the fit's errors, each cooled through half as many temperatures, 384 spins (K): 2.22, 1.37, 1.57, 0.68, 1.12, 2.3, 2.87, 1.64
their standard deviation (K): 0.71
m at the lowest temperature (0.595 K), from the smallest cell to the largest: 0.854, 0.841, 0.817
the largest cell's strongest wavevector at the 11 temperatures below the peak: 0 0.5 0.5 at 11
its highest m there: 0.817

The lowest order after its own relaxation in r²SCAN+U+D4, polymorph S102. A supercell has its own k-mesh, so this energy doesn't compare with the primitive cell's
state         atoms  volume (Å³ an atom)  space group  E (eV)         gap (eV)  moments (μB)
lowest order  52     29.764               P1           -152962.80689  1.383     Cr +2.67,-2.67,-2.67,+2.67



Our DFT code, the lowest of the runs with spin–orbit coupling, polymorph S102. Fully relativistic potentials give this energy a zero of its own.
  R²SCAN+U gives a shell that isn't half full too little orbital moment, in an f shell by several times, so its orbital and total
  moments here are unreliable
Magnetization: |M| = 0.0000 μB,  M = (-0.0000, -0.0000, +0.0000) μB
E sigma→0 (E₀):  -152802.817488 eV
--- Hubbard shell moments (per corrected site; Tr N in electrons; μ in μ_B) ---
  shell 0 (Cr): Tr N=4.4051  μ_S=(+2.8216, +1.6196, +0.1008)  μ_L=(-0.0082, -0.0043, -0.0030)  μ=(+2.8134, +1.6153, +0.0978)
  shell 1 (Cr): Tr N=4.4005  μ_S=(-2.8197, -1.6187, -0.1005)  μ_L=(+0.0089, +0.0045, +0.0006)  μ=(-2.8108, -1.6142, -0.0999)
  shell 2 (Cr): Tr N=4.4051  μ_S=(-2.8216, -1.6196, -0.1008)  μ_L=(+0.0082, +0.0043, +0.0030)  μ=(-2.8134, -1.6153, -0.0978)
  shell 3 (Cr): Tr N=4.4005  μ_S=(+2.8197, +1.6187, +0.1005)  μ_L=(-0.0089, -0.0045, -0.0006)  μ=(+2.8108, +1.6142, +0.0999)



Our DFT code, high-frequency dielectric tensor by linear response in HSE06, polymorph S102, and the hybrid's share of exact exchange
  3.335    0.171   -0.122
  0.171    3.122   -0.097
 -0.122   -0.097    3.138
3 / trace = 3 / 9.595 = 0.313
Our DFT code warned that the k-mesh looks too coarse for this response.

On the structure relaxed in r2SCAN+EpsX+D4, polymorph S102 (52 atoms, P1, 29.24 Å³ an atom). The gaps are between the points of a coarse k-mesh, and so are upper limits
method and order                E (eV)         gap (eV)  net moment (μB)  moments (μB)
r2SCAN+EpsX+D4, lowest order    -152935.43117  4.444     0.0              Cr +2.54,-2.53,-2.54,+2.53
r2SCAN+EpsX+D4, parallel spins  -152935.43093  4.392     12.0             Cr +2.54,+2.53,+2.54,+2.53
HSE06+D4, lowest order          -152617.83195  2.91      0.0              Cr +2.50,-2.50,-2.50,+2.50

The lowest order's own cell after that relaxation, and its moments over 0.3 μB, polymorph S102
a =   7.7462   0.0013  -0.0031  (Å; length 7.746)
b =   0.8079   5.8405  12.5913  (Å; length 13.903)
c =  -1.4128 -15.5845   0.0098  (Å; length 15.648)
element  fractional position   moment (μB)
Cr       0.1297 0.0976 0.3377  +2.54
Cr       0.8903 0.9028 0.6560  -2.53
Cr       0.6297 0.0976 0.8377  -2.54
Cr       0.3903 0.9028 0.1560  +2.53

Starting structure, polymorph S87, as r²SCAN+rVV10 relaxed it
atoms  volume (Å³ an atom)
26     29.959

Our DFT code, linear response in r²SCAN+U, polymorph S87, in a first state, with U in = Cr 4.0 eV, cell repeated 1×1×1
Crystal: 26 atoms, lattice volume = 778.929 Å³
Cr (atom 4 and its equivalents): n₀ = 4.4221, χ₀ = -0.3136 eV⁻¹, χ = -0.1457 eV⁻¹, U = 3.677 eV
Cr (atom 5 and its equivalents): n₀ = 4.4070, χ₀ = -0.3102 eV⁻¹, χ = -0.1454 eV⁻¹, U = 3.653 eV

Our DFT code, linear response in r²SCAN+U, polymorph S87, in the lowest state of the search below, with U in = Cr 3.67 eV, cell repeated 1×1×1
Crystal: 26 atoms, lattice volume = 778.929 Å³
Cr (atom 4 and its equivalents): n₀ = 4.4293, χ₀ = -0.3180 eV⁻¹, χ = -0.1469 eV⁻¹, U = 3.663 eV
Cr (atom 5 and its equivalents): n₀ = 4.4144, χ₀ = -0.3143 eV⁻¹, χ = -0.1466 eV⁻¹, U = 3.640 eV

U by element, polymorph S87. The U used comes from the state before the last search, as the mean over that element's sites, and the last column is how far it moves when recalculated in that search's lowest state
element  U used (eV)  from             change (eV)
Cr       3.67         linear response  -0.02

Occupation-matrix control in r²SCAN+U, polymorph S87, Cr with 3 electrons: 12 of 12 starts converged, and the lowest 10 end within 1 meV an ion of each other
above lowest (eV an ion)  gap (eV)  moments (μB)
0.0000                    1.46      Cr +2.65,+2.59

Our DFT code, U-ramping in r²SCAN+U, polymorph S87 (some columns)
ramp step   1: up U = 0.0000 eV  F+E_penalty+E_count = -76483.05601553 eV  (n_scf = 19, accepted)
ramp step   2: up U = 0.2500 eV  F+E_penalty+E_count = -76482.77321941 eV  (n_scf = 11, accepted)
ramp step   3: up U = 0.5000 eV  F+E_penalty+E_count = -76482.49237180 eV  (n_scf = 11, accepted)
ramp step   4: up U = 1.0000 eV  F+E_penalty+E_count = -76481.93650080 eV  (n_scf = 11, accepted)
ramp step   5: up U = 1.5000 eV  F+E_penalty+E_count = -76481.38838847 eV  (n_scf = 11, accepted)
ramp step   6: up U = 2.2500 eV  F+E_penalty+E_count = -76480.58085565 eV  (n_scf = 11, accepted)
ramp step   7: up U = 3.0000 eV  F+E_penalty+E_count = -76479.79121753 eV  (n_scf = 11, accepted)
ramp step   8: up U = 3.6700 eV  F+E_penalty+E_count = -76479.10149866 eV  (n_scf = 13, accepted)

The routes to the ground state at that U, polymorph S87. Each is named for its start, which the run is free to leave. The fillings tried have the nominal charge's count of electrons, or one within an electron of it. Where none of them beat the state that the search began with, an element's lowest filling is that state's
route                          E (eV)       gap (eV)  moments (μB)
lowest of all                  -76479.1015  1.461     Cr +2.65,+2.59
each element's lowest filling  -76479.1015  1.461     Cr +2.65,+2.59
Our code's search              -76479.1015  1.461     Cr +2.65,+2.59
U-ramping                      -76479.1015  1.461     Cr +2.65,+2.59

Unlike fillings after relaxation of the cell and atoms in r²SCAN+U+D4, polymorph S87. The spin orders are calculated on filling 1
state      atoms  volume (Å³ an atom)  space group  E (eV)        gap (eV)  moments (μB)
filling 1  26     30.716               P1           -76481.51208  1.315     Cr +2.70,+2.64
filling 2  26     30.651               P1           -76478.98464  1.367     Cr +0.98,+0.95

The same in HSE06+D4, polymorph S87
state      E (eV)        gap (eV)  moments (μB)
filling 1  -76308.91132  2.585     Cr +2.58,+2.53
filling 2  -76306.67508  2.982     Cr +0.88,+0.86

The primitive cell to which the supercells and wavevectors below refer, and its spins, polymorph S87
a =   7.7521   0.0347  -0.0032  (Å; length 7.752)
b =   3.1838   7.7785   0.0073  (Å; length 8.405)
c =   0.2274   1.0424  13.2696  (Å; length 13.312)
element  fractional position   moment (μB)
Cr       0.1711 0.3634 0.8901  +2.70
Cr       0.4892 0.3022 0.1050  +2.64

Collinear spin orders in r²SCAN+U, polymorph S87: the lowest 14 of 26, each against parallel spins in its own supercell (rows of the matrix on the primitive cell)
supercell    spins   above parallel (meV a primitive cell)  gap (eV)
100/011/002  uddu    -0.116                                 1.39
100/020/001  uudd    -0.112                                 1.39
110/020/001  uudd    1.308                                  1.41
101/011/002  uddu    1.308                                  1.41
200/010/001  uudd    1.437                                  1.34
101/010/002  uddu    1.439                                  1.34
100/011/003  ududdu  4.537                                  1.35
102/011/003  uuuddd  5.176                                  1.36
101/010/003  ududdu  5.258                                  1.33
102/011/003  ududdu  5.485                                  1.36
102/012/003  ududdu  5.555                                  1.37
100/011/003  uuduud  9.150                                  1.35
100/011/003  uuuudd  9.223                                  1.35
102/012/003  uuuudd  9.314                                  1.37

The order that is called the lowest from here on, polymorph S87
uddu in 100/011/002

Heisenberg fit, E = −Σ J s·s′ over pairs of unit spins within 11.25 Å, polymorph S87: 26 orders, rms energy 9.503 meV, rms miss of an order that is left out 0.002 meV
pair   distance (Å)  pairs a cell  J (meV)  error (meV)
Cr–Cr  3.68–3.68     1             6.679    0.002
Cr–Cr  6.14–6.14     1             0.292    0.003
Cr–Cr  7.75–7.75     2             0.210    0.001
Cr–Cr  8.34–8.34     1             0.001    0.003
Cr–Cr  8.40–8.40     2             -0.059   0.001
Cr–Cr  8.55–8.55     1             0.056    0.003
Cr–Cr  8.99–8.99     2             0.002    0.001
Cr–Cr  9.76–9.76     1             0.000    0.003
Cr–Cr  10.47–10.47   1             0.003    0.003
Cr–Cr  10.70–10.70   1             -0.000   0.002
Cr–Cr  10.92–10.92   1             -0.000   0.003

Our DFT code, HSE06, polymorph S87, the lowest order, run in supercell 100/011/002
Crystal: 52 atoms, lattice volume = 1597.255 Å³
Magnetization: 0.0000 μB (222.0000 up, 222.0000 down)
Absolute magnetization: 14.3775 μB (∫|ρ↑−ρ↓|, with the PAW one-centre terms)
E sigma→0 (E₀):  -152606.365679 eV

Our DFT code, HSE06, polymorph S87, a rival (uu in 100/010/001), run in supercell 100/011/002
Crystal: 52 atoms, lattice volume = 1597.255 Å³
Magnetization: 12.0000 μB (228.0000 up, 216.0000 down)
Absolute magnetization: 14.3768 μB (∫|ρ↑−ρ↓|, with the PAW one-centre terms)
E sigma→0 (E₀):  -152606.365843 eV

That rival above the lowest order, polymorph S87. It is the closest among the orders that fit one supercell with the lowest, kept their moments before the hybrid and differ from it in the fitted pairs' alignments. The hybrid's difference is rounded to a hundredth of a meV
functional  meV a primitive cell
r²SCAN+U    0.116
HSE06       -0.080
other orders that lie below that rival in r²SCAN+U and weren't run in HSE06: 1, the nearest within 0.004 meV of the lowest

Classical Monte Carlo on the fitted couplings, without anisotropy, polymorph S87. The order parameter m is the root of the spins' share in their strongest wavevector, and the other columns are the largest cell's. χ is from the net moment's mean square with nothing subtracted, so in a cell with a net moment it grows with the cell
T (K)  m, 512 spins  m, 1200 spins  m, 3584 spins  C (k_B a spin)  χ (μB/T a spin)  net moment / saturation  wavevector
0.586  0.616         0.552          0.576          0.86            2.88             0.016                    0 0.5 0.375
0.777  0.672         0.635          0.471          0.96            2.05             0.016                    0 0.5 0.125
1.03   0.608         0.476          0.494          0.97            3.28             0.023                    0 0.5 0.375
1.37   0.528         0.421          0.352          1.02            2.68             0.024                    0 0.5 0.375
1.82   0.415         0.377          0.266          0.98            2.5              0.026                    0 0.5 0.125
2.25   0.330         0.294          0.204          1.09            3.04             0.032                    0 0.5 0.375

Peaks in that Monte Carlo, polymorph S87
spins  peak of m's variance (K)  maximum of smoothed C (K)  its height (k_B a spin)
512    1.49                      2.78                       1.11
1200   1.6                       1.58                       1.14
3584   1.13                      2.41                       1.22
peak of m's variance for 8 sets of couplings drawn from the fit's errors, each cooled through half as many temperatures, 512 spins (K): 0.87, 0.86, 1.83, 1.26, 1.81, 0.89, 2.45, 0.89
their standard deviation (K): 0.6
m at the lowest temperature (0.586 K), from the smallest cell to the largest: 0.616, 0.552, 0.576
the largest cell's strongest wavevector at the 10 temperatures below the peak: 0 0.5 0.375 at 7; 0 0.5 0.125 at 3
its highest m there: 0.614, too low to establish an order with one wavevector

The lowest order after its own relaxation in r²SCAN+U+D4, polymorph S87. A supercell has its own k-mesh, so this energy doesn't compare with the primitive cell's
state         atoms  volume (Å³ an atom)  space group  E (eV)         gap (eV)  moments (μB)
lowest order  52     30.716               P1           -152963.03227  1.386     Cr +2.70,-2.64,-2.70,+2.64



Our DFT code, the lowest of the runs with spin–orbit coupling, polymorph S87. Fully relativistic potentials give this energy a zero of its own.
  R²SCAN+U gives a shell that isn't half full too little orbital moment, in an f shell by several times, so its orbital and total
  moments here are unreliable
Magnetization: |M| = 0.0000 μB,  M = (-0.0000, +0.0000, -0.0000) μB
E sigma→0 (E₀):  -152803.200673 eV
--- Hubbard shell moments (per corrected site; Tr N in electrons; μ in μ_B) ---
  shell 0 (Cr): Tr N=4.4100  μ_S=(+3.0103, -1.2440, +0.1692)  μ_L=(-0.0075, +0.0035, -0.0002)  μ=(+3.0028, -1.2405, +0.1690)
  shell 1 (Cr): Tr N=4.3958  μ_S=(-2.9900, +1.2356, -0.1680)  μ_L=(+0.0118, -0.0052, +0.0009)  μ=(-2.9781, +1.2304, -0.1671)
  shell 2 (Cr): Tr N=4.4100  μ_S=(-3.0103, +1.2440, -0.1692)  μ_L=(+0.0075, -0.0035, +0.0002)  μ=(-3.0028, +1.2405, -0.1690)
  shell 3 (Cr): Tr N=4.3958  μ_S=(+2.9900, -1.2356, +0.1680)  μ_L=(-0.0118, +0.0052, -0.0009)  μ=(+2.9781, -1.2304, +0.1671)



Our DFT code, high-frequency dielectric tensor by linear response in HSE06, polymorph S87, and the hybrid's share of exact exchange
  3.333   -0.078    0.172
 -0.078    2.916   -0.009
  0.172   -0.009    3.109
3 / trace = 3 / 9.359 = 0.321
Our DFT code warned that the k-mesh looks too coarse for this response.

On the structure relaxed in r2SCAN+EpsX+D4, polymorph S87 (52 atoms, P1, 30.14 Å³ an atom). The gaps are between the points of a coarse k-mesh, and so are upper limits
method and order                E (eV)         gap (eV)  net moment (μB)  moments (μB)
r2SCAN+EpsX+D4, lowest order    -152934.76451  4.489     0.0              Cr +2.55,-2.51,-2.55,+2.51
r2SCAN+EpsX+D4, parallel spins  -152934.76458  4.409     12.0             Cr +2.55,+2.51,+2.55,+2.51
HSE06+D4, lowest order          -152617.94686  2.889     0.0              Cr +2.52,-2.48,-2.52,+2.48

The lowest order's own cell after that relaxation, and its moments over 0.3 μB, polymorph S87
a =  -7.7756  -0.0341   0.0017  (Å; length 7.776)
b =   2.9624   6.7073 -13.1060  (Å; length 15.018)
c =   1.3894 -15.3840   0.0193  (Å; length 15.447)
element  fractional position   moment (μB)
Cr       0.7016 0.1091 0.8730  +2.55
Cr       0.8077 0.8953 0.2966  -2.51
Cr       0.2016 0.1091 0.3730  -2.55
Cr       0.3077 0.8953 0.7966  +2.51

Starting structure, polymorph S89, as r²SCAN+rVV10 relaxed it
atoms  volume (Å³ an atom)
52     30.105

Our DFT code, linear response in r²SCAN+U, polymorph S89, in a first state, with U in = Cr 4.0 eV, cell repeated 1×1×1
Crystal: 52 atoms, lattice volume = 1565.445 Å³
Cr (atom 8 and its equivalents): n₀ = 4.4114, χ₀ = -0.3119 eV⁻¹, χ = -0.1456 eV⁻¹, U = 3.664 eV
Cr (atom 9 and its equivalents): n₀ = 4.4112, χ₀ = -0.3121 eV⁻¹, χ = -0.1456 eV⁻¹, U = 3.665 eV
Cr (atom 10 and its equivalents): n₀ = 4.4191, χ₀ = -0.3138 eV⁻¹, χ = -0.1457 eV⁻¹, U = 3.676 eV
Cr (atom 11 and its equivalents): n₀ = 4.4052, χ₀ = -0.3108 eV⁻¹, χ = -0.1455 eV⁻¹, U = 3.655 eV

Our DFT code, linear response in r²SCAN+U, polymorph S89, in the lowest state of the search below, with U in = Cr 3.67 eV, cell repeated 1×1×1
Crystal: 52 atoms, lattice volume = 1565.445 Å³
Cr (atom 8 and its equivalents): n₀ = 4.4187, χ₀ = -0.3161 eV⁻¹, χ = -0.1468 eV⁻¹, U = 3.649 eV
Cr (atom 9 and its equivalents): n₀ = 4.4185, χ₀ = -0.3163 eV⁻¹, χ = -0.1468 eV⁻¹, U = 3.651 eV
Cr (atom 10 and its equivalents): n₀ = 4.4263, χ₀ = -0.3182 eV⁻¹, χ = -0.1470 eV⁻¹, U = 3.661 eV
Cr (atom 11 and its equivalents): n₀ = 4.4125, χ₀ = -0.3150 eV⁻¹, χ = -0.1467 eV⁻¹, U = 3.641 eV

U by element, polymorph S89. The U used comes from the state before the last search, as the mean over that element's sites, and the last column is how far it moves when recalculated in that search's lowest state
element  U used (eV)  from             change (eV)
Cr       3.67         linear response  -0.02

Occupation-matrix control in r²SCAN+U, polymorph S89, Cr with 3 electrons: 12 of 12 starts converged (the shell has 10 high-spin fillings), and the lowest 10 are listed
start                  above lowest (eV an ion)  gap (eV)  moments (μB)
↑ xz yz xy, ↓ none     0.0000                    1.42      Cr |m| 2.59 to 2.65
↑ yz x2-y2 xy, ↓ none  0.0000                    1.42      Cr |m| 2.59 to 2.65
↑ xz yz x2-y2, ↓ none  0.0000                    1.43      Cr |m| 2.59 to 2.64
↑ xz x2-y2 xy, ↓ none  0.0000                    1.42      Cr |m| 2.59 to 2.65
↑ z2 yz xy, ↓ none     0.0000                    1.42      Cr |m| 2.59 to 2.65
↑ z2 xz yz, ↓ none     0.0000                    1.43      Cr |m| 2.59 to 2.64
↑ z2 xz xy, ↓ none     0.0000                    1.42      Cr |m| 2.59 to 2.65
↑ z2 yz x2-y2, ↓ none  0.0000                    1.42      Cr |m| 2.59 to 2.64
↑ z2 x2-y2 xy, ↓ none  0.0000                    1.42      Cr |m| 2.59 to 2.65
↑ yz xy, ↓ xy          0.3135                    1.41      Cr |m| 0.96 to 2.62

Our DFT code, U-ramping in r²SCAN+U, polymorph S89 (some columns)
ramp step   1: up U = 0.0000 eV  F+E_penalty+E_count = -152966.09171733 eV  (n_scf = 20, accepted)
ramp step   2: up U = 0.2500 eV  F+E_penalty+E_count = -152965.52678010 eV  (n_scf = 11, accepted)
ramp step   3: up U = 0.5000 eV  F+E_penalty+E_count = -152964.96573403 eV  (n_scf = 11, accepted)
ramp step   4: up U = 1.0000 eV  F+E_penalty+E_count = -152963.85527475 eV  (n_scf = 12, accepted)
ramp step   5: up U = 1.5000 eV  F+E_penalty+E_count = -152962.76031549 eV  (n_scf = 12, accepted)
ramp step   6: up U = 2.2500 eV  F+E_penalty+E_count = -152961.14712598 eV  (n_scf = 12, accepted)
ramp step   7: up U = 3.0000 eV  F+E_penalty+E_count = -152959.56971647 eV  (n_scf = 13, accepted)
ramp step   8: up U = 3.6700 eV  F+E_penalty+E_count = -152958.19195877 eV  (n_scf = 13, accepted)

The routes to the ground state at that U, polymorph S89. Each is named for its start, which the run is free to leave. The fillings tried have the nominal charge's count of electrons, or one within an electron of it. Where none of them beat the state that the search began with, an element's lowest filling is that state's
route                          E (eV)         gap (eV)  moments (μB)
lowest of all                  -152958.19196  1.423     Cr +2.62,+2.62,+2.65,+2.59
each element's lowest filling  -152958.19196  1.424     Cr +2.62,+2.62,+2.65,+2.59
Our code's search              -152958.19196  1.423     Cr +2.62,+2.62,+2.65,+2.59
U-ramping                      -152958.19196  1.423     Cr +2.62,+2.62,+2.65,+2.59

Unlike fillings after relaxation of the cell and atoms in r²SCAN+U+D4, polymorph S89. The spin orders are calculated on filling 1
state      atoms  volume (Å³ an atom)  space group  E (eV)         gap (eV)  moments (μB)
filling 1  52     30.813               P1           -152962.9836   1.273     Cr +2.66,+2.66,+2.69,+2.64
filling 2  52     30.744               P1           -152957.84065  1.86      Cr +0.91,+0.91,+0.92,+0.90

The same in HSE06+D4, polymorph S89
state      E (eV)         gap (eV)  moments (μB)
filling 1  -152617.76241  2.542     Cr +2.55,+2.55,+2.58,+2.53
filling 2  -152613.27016  3.108     Cr +0.85,+0.85,+0.86,+0.85

The primitive cell to which the supercells and wavevectors below refer, and its spins, polymorph S89
a =   7.7085  -0.0136  -0.0268  (Å; length 7.709)
b =   1.4814  14.3905  -0.0457  (Å; length 14.467)
c =   1.4712   5.9268  14.4194  (Å; length 15.659)
element  fractional position   moment (μB)
Cr       0.3407 0.8929 0.8679  +2.66
Cr       0.6106 0.1077 0.8092  +2.66
Cr       0.8418 0.8923 0.3679  +2.69
Cr       0.1117 0.1069 0.3093  +2.64

Collinear spin orders in r²SCAN+U, polymorph S89: the lowest 14 of 28, each against parallel spins in its own supercell (rows of the matrix on the primitive cell)
supercell    spins     above parallel (meV a primitive cell)  gap (eV)
100/020/001  udduduud  -0.178                                 1.32
100/010/001  uudd      -0.175                                 1.33
100/020/001  ududdudu  0.006                                  1.28
101/010/002  uududdud  2.592                                  1.33
101/011/002  udddduuu  2.595                                  1.33
110/020/001  uduududd  2.731                                  1.31
200/010/001  uuuddddu  2.732                                  1.31
101/011/002  uduududd  2.807                                  1.29
101/010/002  uuuddddu  2.814                                  1.29
100/011/002  uududdud  13.498                                 1.31
100/010/002  uuuddddu  13.543                                 1.31
100/011/002  uuuddddu  13.696                                 1.30
100/010/002  uududdud  13.742                                 1.32
110/020/001  uudddduu  15.140                                 1.32

The order that is called the lowest from here on, polymorph S89
uudd in 100/010/001
It lies 0.003 meV a primitive cell above udduduud in 100/020/001, and is taken because a near-tie goes to the earlier supercell in a fixed list, and to parallel spins.

Heisenberg fit, E = −Σ J s·s′ over pairs of unit spins within 11.75 Å, polymorph S89: 28 orders, rms energy 18.997 meV, rms miss of an order that is left out 0.025 meV
pair   distance (Å)  pairs a cell  J (meV)         error (meV)
Cr–Cr  3.69–3.69     2             6.568           0.002
Cr–Cr  6.11–6.12     2             0.284           0.030
Cr–Cr  7.71–7.71     4             0.207           0.001
Cr–Cr  8.38–8.38     2             0.002           0.002
Cr–Cr  8.40–8.42     4             -0.051          0.001
Cr–Cr  8.58–8.59     2             0.052           0.002
Cr–Cr  9.03–9.03     4             0.002           0.001
Cr–Cr  9.74–9.75     2             0.000           0.002
Cr–Cr  10.42–10.42   2             not determined
Cr–Cr  10.96–10.96   2             -0.001          0.002
Cr–Cr  11.02–11.04   2             -0.000          0.002
Cr–Cr  11.71–11.71   2             -0.000          0.002

Our DFT code, HSE06, polymorph S89, the lowest order, run in supercell 100/020/001
Crystal: 104 atoms, lattice volume = 3204.510 Å³
Magnetization: 0.0000 μB (444.0000 up, 444.0000 down)
Absolute magnetization: 28.7539 μB (∫|ρ↑−ρ↓|, with the PAW one-centre terms)
E sigma→0 (E₀):  -305212.704076 eV

Our DFT code, HSE06, polymorph S89, a rival (udduduud in 100/020/001), run in supercell 100/020/001
Crystal: 104 atoms, lattice volume = 3204.510 Å³
Magnetization: 0.0000 μB (444.0000 up, 444.0000 down)
Absolute magnetization: 28.7544 μB (∫|ρ↑−ρ↓|, with the PAW one-centre terms)
E sigma→0 (E₀):  -305212.704077 eV

That rival above the lowest order, polymorph S89. It is the closest among the orders that fit one supercell with the lowest, kept their moments before the hybrid and differ from it in the fitted pairs' alignments. The hybrid's difference is rounded to a hundredth of a meV
functional  meV a primitive cell
r²SCAN+U    -0.003
HSE06       -0.000

Classical Monte Carlo on the fitted couplings, without anisotropy, polymorph S89. Those that aren't determined keep the damped fit's own values. The order parameter m is the root of the spins' share in their strongest wavevector, and the other columns are the largest cell's. χ is from the net moment's mean square with nothing subtracted, so in a cell with a net moment it grows with the cell
T (K)  m, 512 spins  m, 1440 spins  m, 3584 spins  C (k_B a spin)  χ (μB/T a spin)  net moment / saturation  wavevector
0.575  0.617         0.558          0.500          1.09            3.04             0.016                    0 0 0
0.763  0.579         0.471          0.494          0.94            2.9              0.018                    0 0.125 0
1.01   0.576         0.462          0.363          0.87            3.07             0.022                    0 0.375 0
1.34   0.464         0.373          0.301          1.01            3.68             0.028                    0 0.25 0
1.78   0.392         0.287          0.244          1.05            3.17             0.029                    0 0.375 0
2.2    0.372         0.276          0.192          0.88            3.73             0.035                    0 0.25 0.875
2.92   0.318         0.214          0.144          1.01            2.42             0.033                    0 0.375 0.875

Peaks in that Monte Carlo, polymorph S89
spins  peak of m's variance (K)  maximum of smoothed C (K)  its height (k_B a spin)
512    0.71                      2.2                        1.10
1440   0.71                      0.711                      1.18
3584   1.54                      0.617                      1.18
peak of m's variance for 8 sets of couplings drawn from the fit's errors, each cooled through half as many temperatures, 512 spins (K): 1.12, 0.66, 1.35, 0.67, 1.35, 1.19, 1.78, 0.66
their standard deviation (K): 0.41
m at the lowest temperature (0.575 K), from the smallest cell to the largest: 0.617, 0.558, 0.500
the largest cell's strongest wavevector at the 14 temperatures below the peak: 0 0.125 0 at 6; 0 0.375 0 at 4; 0 0 0.125 at 2; 0 0 0 at 1; others at 1
its highest m there: 0.500, too low to establish an order with one wavevector

The lowest order after its own relaxation in r²SCAN+U+D4, polymorph S89
state         atoms  volume (Å³ an atom)  space group  E (eV)         gap (eV)  moments (μB)
lowest order  52     30.813               P1           -152962.98388  1.327     Cr +2.66,+2.66,-2.69,-2.64



Our DFT code, the lowest of the runs with spin–orbit coupling, polymorph S89. Fully relativistic potentials give this energy a zero of its own.
  R²SCAN+U gives a shell that isn't half full too little orbital moment, in an f shell by several times, so its orbital and total
  moments here are unreliable
Magnetization: |M| = 0.0000 μB,  M = (-0.0000, -0.0000, -0.0000) μB
E sigma→0 (E₀):  -152803.169083 eV
--- Hubbard shell moments (per corrected site; Tr N in electrons; μ in μ_B) ---
  shell 0 (Cr): Tr N=4.3996  μ_S=(+2.9935, +0.6401, +1.0917)  μ_L=(-0.0103, -0.0022, -0.0042)  μ=(+2.9832, +0.6379, +1.0874)
  shell 1 (Cr): Tr N=4.3998  μ_S=(+2.9944, +0.6403, +1.0920)  μ_L=(-0.0101, -0.0021, -0.0043)  μ=(+2.9843, +0.6382, +1.0877)
  shell 2 (Cr): Tr N=4.4072  μ_S=(-3.0038, -0.6423, -1.0954)  μ_L=(+0.0080, +0.0016, +0.0035)  μ=(-2.9958, -0.6408, -1.0919)
  shell 3 (Cr): Tr N=4.3939  μ_S=(-2.9854, -0.6384, -1.0888)  μ_L=(+0.0122, +0.0028, +0.0049)  μ=(-2.9733, -0.6356, -1.0839)

